# A search for the full decomposition for F1-1: LiErAlPbBr9

Its self-consistent runs, the preliminary ones and those for corrections included. Energies and band edges depend on the cutoff and k-points, and different programs and functionals share no zero
| Program | Functional | Cutoff (eV) | Cell | Å³/atom | k-points | Energy (eV) | Pressure (GPa) | Largest force (eV/Å) |
| --- | --- | --- | --- | --- | --- | --- | --- | --- |
| VASP | r2scan+rvv10 (spin, 4f in the core) | 500 | Er2Br6 | 36.681 | 10 | −162.63798 |  | 0.2504 |
| VASP | r2scan+rvv10 (4f in the core) | 600 | Er2Br6 | 33.719 | 7 | −162.73035 | −0.065 | 0.0127 |
| VASP | r2scan+rvv10 (4f in the core) | 600 | Er2Br6 | 33.719 | 27 | −162.73119 | −0.050 | 0.0094 |
| VASP | r2scan+rvv10 (spin) | 500 | Pb4Br8 | 31.817 | 8 | −339.42451 |  | 0.0451 |
| VASP | r2scan+rvv10 | 600 | Pb4Br8 | 30.312 | 6 | −339.47095 | 0.033 | 0.0108 |
| VASP | r2scan+rvv10 | 600 | Pb4Br8 | 30.312 | 18 | −339.50761 | −0.004 | 0.0193 |
| VASP | r2scan+rvv10 (spin) | 500 | Li4Al4Br16 | 30.062 | 5 | −286.59195 |  | 0.0345 |
| VASP | r2scan+rvv10 | 600 | Li4Al4Br16 | 28.003 | 4 | −286.73910 | −0.002 | 0.0147 |
| VASP | r2scan+rvv10 | 600 | Li4Al4Br16 | 28.003 | 14 | −286.74333 | 0.012 | 0.0146 |
| VASP | r2scan+rvv10 (spin, 4f in the core) | 500 | Er2Al4 | 19.859 | 8 | −97.58051 |  | 0.0000 |
| VASP | r2scan+rvv10 (4f in the core) | 600 | Er2Al4 | 19.542 | 8 | −97.58873 | −0.008 | 0.0000 |
| VASP | r2scan+rvv10 (spin, 4f in the core) | 500 | Er2Al4 | 19.542 | 16 | −97.50918 |  | 0.0000 |
| VASP | r2scan+rvv10 (4f in the core) | 500 | Er2Al4 | 19.542 | 16 | −97.50919 |  | 0.0000 |
| VASP | r2scan+rvv10 (4f in the core) | 600 | Er2Al4 | 19.542 | 20 | −97.49288 | −0.242 | 0.0000 |
| VASP | r2scan+rvv10 (spin) | 500 | Li1Pb1 | 22.267 | 10 | −60.14783 |  | 0.0000 |
| VASP | r2scan+rvv10 | 600 | Li1Pb1 | 21.941 | 28 | −60.26334 | −0.003 | 0.0000 |
| VASP | r2scan+rvv10 | 600 | Li1Pb1 | 21.941 | 110 | −60.25994 | −0.200 | 0.0000 |
| VASP | r2scan+rvv10 (spin, 4f in the core) | 500 | Li3Er3Pb3 | 23.802 | 9 | −285.56742 |  | 0.0618 |
| VASP | r2scan+rvv10 (4f in the core) | 600 | Li3Er3Pb3 | 23.298 | 9 | −285.64117 | 0.004 | 0.0089 |
| VASP | r2scan+rvv10 (spin, 4f in the core) | 500 | Li3Er3Pb3 | 23.298 | 20 | −285.61877 |  | 0.0078 |
| VASP | r2scan+rvv10 (4f in the core) | 500 | Li3Er3Pb3 | 23.298 | 20 | −285.61876 |  | 0.0075 |
| VASP | r2scan+rvv10 (4f in the core) | 600 | Li3Er3Pb3 | 23.298 | 35 | −285.64470 | −0.005 | 0.0025 |
| VASP | r2scan+rvv10 (spin, 4f in the core) | 500 | Li8Er8Pb8 | 23.337 | 4 | −761.38003 |  | 0.1213 |
| VASP | r2scan+rvv10 (4f in the core) | 600 | Li8Er8Pb8 | 22.842 | 4 | −761.49583 | 0.012 | 0.0138 |
| VASP | r2scan+rvv10 (4f in the core) | 600 | Li8Er8Pb8 | 22.842 | 12 | −761.66871 | 0.027 | 0.0480 |
| VASP | r2scan+rvv10 (spin, 4f in the core) | 500 | Li8Er8Pb8 | 22.842 | 12 | −761.60839 |  | 0.0526 |
| VASP | r2scan+rvv10 (4f in the core) | 500 | Li8Er8Pb8 | 22.842 | 12 | −761.60843 |  | 0.0507 |
| VASP | r2scan+rvv10 (4f in the core) | 600 | Li8Er8Pb8 | 22.842 | 20 | −761.66288 | 0.028 | 0.0502 |
